# A search under pressure: Si3Sn2Se9O

DFT here is VASP in r²SCAN+rVV10.

S99 at 3 GPa, as DFT relaxed it:
P1; a 4.557, b 11.574, c 14.961, α 67.8, β 81.3, γ 89.8
Si 0.970 0.705 0.599
Si 0.567 0.795 0.404
Si 0.174 0.360 0.234
Si 0.022 0.248 0.545
Si 0.551 0.304 0.389
Si 0.673 0.895 0.192
Sn 0.766 0.480 0.031
Sn 0.424 0.125 0.745
Sn 0.284 0.996 0.986
Sn 0.367 0.603 0.809
Se 0.098 0.931 0.858
Se 0.942 0.076 0.098
Se 0.762 0.061 0.623
Se 0.554 0.682 0.928
Se 0.139 0.794 0.695
Se 0.861 0.188 0.330
Se 0.775 0.878 0.497
Se 0.424 0.285 0.127
Se 0.370 0.961 0.297
Se 0.072 0.400 0.913
Se 0.983 0.544 0.155
Se 0.703 0.525 0.695
Se 0.616 0.188 0.872
Se 0.265 0.626 0.501
Se 0.156 0.317 0.656
Se 0.861 0.726 0.300
Se 0.798 0.418 0.451
Se 0.501 0.804 0.099
O 0.300 0.214 0.478
O 0.382 0.394 0.302
Si has 4 Se/O at 1.63–2.29 Å; Sn has 4 Se at 2.53–2.56 Å.

VASP's OSZICAR for S99 at 3 GPa, and the stress from its OUTCAR, to which the script adds a correction for the finite basis (the Pulay stress):
       N       E                     dE             d eps       ncg     rms          rms(c)
DAV:   1    -0.435250859808E+03   -0.43525E+03   -0.50553E+00  5704   0.147E+01    0.359E+00
DAV:   2    -0.435219361706E+03    0.31498E-01   -0.76698E-01  6392   0.688E+00    0.333E+00
DAV:   3    -0.435223418165E+03   -0.40565E-02   -0.14338E-01  6520   0.167E+00    0.199E+00
DAV:   4    -0.435228106816E+03   -0.46887E-02   -0.19765E-02  6304   0.102E+00    0.277E-01
DAV:   5    -0.435228020623E+03    0.86193E-04   -0.36002E-03  6512   0.441E-01    0.173E-01
DAV:   6    -0.435227912896E+03    0.10773E-03   -0.11234E-03  6040   0.274E-01    0.957E-02
DAV:   7    -0.435227877040E+03    0.35856E-04   -0.45193E-04  4928   0.115E-01    0.636E-02
DAV:   8    -0.435227776190E+03    0.10085E-03   -0.29589E-04  5232   0.140E-01    0.317E-02
DAV:   9    -0.435227739056E+03    0.37135E-04   -0.15543E-04  4688   0.543E-02    0.209E-02
DAV:  10    -0.435227737086E+03    0.19696E-05   -0.13432E-05  3400   0.536E-02
   1 F= -.43522774E+03 E0= -.43522774E+03  d E =-.266090E-14
  in kB      29.45700    28.80051    29.51451    -0.06991    -0.06253    -0.17223
  external pressure =       29.26 kB  Pullay stress =        0.00 kB

S8 at 3 GPa, as DFT relaxed it:
P1; a 4.533, b 15.298, c 17.131, α 112.1, β 91.8, γ 97.9
Si 0.734 0.012 0.334
Si 0.387 0.195 0.055
Si 0.739 0.981 0.660
Si 0.836 0.216 0.402
Si 0.406 0.352 0.449
Si 0.755 0.038 0.003
Si 0.842 0.187 0.725
Si 0.062 0.615 0.215
Si 0.147 0.822 0.278
Sn 0.997 0.390 0.139
Sn 0.007 0.544 0.514
Sn 0.132 0.780 0.593
Sn 0.061 0.607 0.879
Sn 0.140 0.842 0.957
Sn 0.456 0.391 0.794
Se 0.984 0.116 0.282
Se 0.229 0.271 0.184
Se 0.793 0.511 0.263
Se 0.246 0.442 0.384
Se 0.352 0.725 0.329
Se 0.787 0.662 0.467
Se 0.961 0.925 0.392
Se 0.464 0.886 0.537
Se 0.567 0.116 0.452
Se 0.035 0.082 0.614
Se 0.659 0.278 0.663
Se 0.663 0.442 0.574
Se 0.251 0.507 0.741
Se 0.338 0.662 0.644
Se 0.817 0.720 0.830
Se 0.917 0.889 0.721
Se 0.495 0.927 0.886
Se 0.546 0.086 0.770
Se 0.060 0.116 0.940
Se 0.122 0.282 0.847
Se 0.620 0.306 0.010
Se 0.740 0.498 0.935
Se 0.279 0.521 0.101
Se 0.372 0.730 0.010
Se 0.840 0.713 0.168
Se 0.952 0.968 0.083
Se 0.426 0.911 0.218
O 0.581 0.119 0.070
O 0.620 0.286 0.385
O 0.126 0.285 0.466
Si has 4 Se/O at 1.63–2.28 Å; Sn has 4 Se at 2.53–2.56 Å.

VASP's OSZICAR for S8 at 3 GPa, and the stress from its OUTCAR, to which the script adds a correction for the finite basis (the Pulay stress):
       N       E                     dE             d eps       ncg     rms          rms(c)
DAV:   1    -0.652929753303E+03   -0.65293E+03   -0.76337E+00  9288   0.147E+01    0.504E+00
DAV:   2    -0.652838603847E+03    0.91149E-01   -0.65595E-01  9368   0.579E+00    0.371E+00
DAV:   3    -0.652870819915E+03   -0.32216E-01   -0.42537E-01  9448   0.259E+00    0.681E-01
DAV:   4    -0.652854115725E+03    0.16704E-01   -0.95018E-02  9064   0.205E+00    0.508E-01
DAV:   5    -0.652854342710E+03   -0.22698E-03   -0.15950E-02  9400   0.818E-01    0.272E-01
DAV:   6    -0.652854427769E+03   -0.85059E-04   -0.22533E-03  9376   0.299E-01    0.106E-01
DAV:   7    -0.652854215969E+03    0.21180E-03   -0.61790E-04  8464   0.144E-01    0.742E-02
DAV:   8    -0.652854314647E+03   -0.98678E-04   -0.12554E-04  6192   0.991E-02    0.279E-02
DAV:   9    -0.652854180440E+03    0.13421E-03   -0.11469E-04  6776   0.509E-02    0.206E-02
DAV:  10    -0.652854229957E+03   -0.49518E-04   -0.79735E-06  4416   0.489E-02    0.462E-03
DAV:  11    -0.652854219500E+03    0.10458E-04   -0.49982E-06  4168   0.317E-02
   1 F= -.65285422E+03 E0= -.65285422E+03  d E =-.635860E-17
  in kB      29.68038    30.39007    29.89487     0.09080     0.09652    -0.08133
  external pressure =       29.99 kB  Pullay stress =        0.00 kB

S2 at 3 GPa, as DFT relaxed it:
P1; a 4.525, b 15.337, c 17.168, α 112.2, β 91.4, γ 98.0
Si 0.388 0.201 0.063
Si 0.466 0.406 0.146
Si 0.745 0.985 0.665
Si 0.836 0.223 0.406
Si 0.405 0.358 0.454
Si 0.747 0.043 0.009
Si 0.843 0.191 0.731
Si 0.045 0.597 0.210
Si 0.141 0.803 0.270
Sn 0.734 0.006 0.330
Sn 0.002 0.549 0.521
Sn 0.141 0.784 0.598
Sn 0.051 0.610 0.878
Sn 0.134 0.846 0.961
Sn 0.448 0.394 0.800
Se 0.996 0.131 0.281
Se 0.212 0.291 0.185
Se 0.762 0.503 0.264
Se 0.247 0.450 0.391
Se 0.347 0.706 0.322
Se 0.796 0.668 0.473
Se 0.984 0.904 0.390
Se 0.472 0.891 0.542
Se 0.569 0.127 0.461
Se 0.039 0.086 0.620
Se 0.660 0.283 0.670
Se 0.660 0.445 0.579
Se 0.253 0.508 0.743
Se 0.339 0.666 0.649
Se 0.815 0.726 0.832
Se 0.921 0.893 0.726
Se 0.490 0.933 0.891
Se 0.547 0.089 0.776
Se 0.055 0.123 0.949
Se 0.122 0.284 0.853
Se 0.669 0.314 0.030
Se 0.731 0.506 0.938
Se 0.246 0.501 0.095
Se 0.365 0.731 0.009
Se 0.831 0.693 0.161
Se 0.943 0.971 0.087
Se 0.395 0.889 0.204
O 0.567 0.121 0.076
O 0.621 0.293 0.390
O 0.123 0.291 0.470
Si has 4 Se/O at 1.63–2.30 Å; Sn has 4 Se at 2.53–2.56 Å.

VASP's OSZICAR for S2 at 3 GPa, and the stress from its OUTCAR, to which the script adds a correction for the finite basis (the Pulay stress):
       N       E                     dE             d eps       ncg     rms          rms(c)
DAV:   1    -0.653007130364E+03   -0.65301E+03   -0.78684E+00  9328   0.147E+01    0.511E+00
DAV:   2    -0.652902716179E+03    0.10441E+00   -0.67739E-01  9376   0.615E+00    0.369E+00
DAV:   3    -0.652936330132E+03   -0.33614E-01   -0.48038E-01  9408   0.290E+00    0.757E-01
DAV:   4    -0.652917030033E+03    0.19300E-01   -0.11275E-01  9016   0.218E+00    0.554E-01
DAV:   5    -0.652917058730E+03   -0.28696E-04   -0.24502E-02  9176   0.955E-01    0.276E-01
DAV:   6    -0.652917194618E+03   -0.13589E-03   -0.42030E-03  9320   0.370E-01    0.122E-01
DAV:   7    -0.652916942998E+03    0.25162E-03   -0.95395E-04  8312   0.183E-01    0.877E-02
DAV:   8    -0.652917018053E+03   -0.75055E-04   -0.28415E-04  7080   0.985E-02    0.307E-02
DAV:   9    -0.652916867860E+03    0.15019E-03   -0.10309E-04  6264   0.575E-02    0.218E-02
DAV:  10    -0.652916918999E+03   -0.51139E-04   -0.11443E-05  4488   0.571E-02    0.496E-03
DAV:  11    -0.652916911839E+03    0.71601E-05   -0.60848E-06  4200   0.314E-02
   1 F= -.65291691E+03 E0= -.65291691E+03  d E =-.184973E-20
  in kB      29.49039    29.91043    29.46336     0.05723     0.17335    -0.07531
  external pressure =       29.62 kB  Pullay stress =        0.00 kB

SnSe2 at 3 GPa, as DFT relaxed it:
P-3m1; a 3.792, b 3.792, c 5.910, α 90.0, β 90.0, γ 120.0
Sn 1b 0.000 0.000 0.500
Se 2d 0.667 0.333 0.234
Sn has 6 Se at 2.69 Å.

VASP's OSZICAR for SnSe2 at 3 GPa, and the stress from its OUTCAR, to which the script adds a correction for the finite basis (the Pulay stress):
       N       E                     dE             d eps       ncg     rms          rms(c)
DAV:   1    -0.539317340171E+02   -0.53932E+02   -0.86557E-01  2128   0.840E+00    0.107E+00
DAV:   2    -0.539107563856E+02    0.20978E-01   -0.89144E-02  2512   0.499E+00    0.719E-01
DAV:   3    -0.539130902880E+02   -0.23339E-02   -0.12945E-02  2688   0.964E-01    0.526E-01
DAV:   4    -0.539133425864E+02   -0.25230E-03   -0.24771E-03  2240   0.998E-01    0.184E-01
DAV:   5    -0.539135577826E+02   -0.21520E-03   -0.34423E-04  2304   0.567E-01    0.445E-02
DAV:   6    -0.539135290411E+02    0.28741E-04   -0.10658E-05  2608   0.511E-02    0.137E-02
DAV:   7    -0.539135214556E+02    0.75855E-05   -0.11795E-06  2400   0.804E-03    0.348E-03
DAV:   8    -0.539135197181E+02    0.17375E-05   -0.18945E-07  1776   0.609E-03    0.427E-04
DAV:   9    -0.539135202969E+02   -0.57883E-06   -0.38348E-08  1696   0.153E-03
   1 F= -.53913520E+02 E0= -.53913520E+02  d E =-.124680E-23
  in kB      27.59960    27.59960    29.46364     0.00000    -0.00000    -0.00000
  external pressure =       28.22 kB  Pullay stress =        0.00 kB

SiSe2 at 3 GPa, as DFT relaxed it:
Cmce; a 10.794, b 10.861, c 4.821, α 90.0, β 90.0, γ 90.0
Si 8d 0.368 0.000 0.500
Se 8e 0.250 0.867 0.750
Se 8f 0.500 0.623 0.760
Si has 4 Se at 2.27 Å.

VASP's OSZICAR for SiSe2 at 3 GPa, and the stress from its OUTCAR, to which the script adds a correction for the finite basis (the Pulay stress):
       N       E                     dE             d eps       ncg     rms          rms(c)
DAV:   1    -0.153935719438E+03   -0.15394E+03   -0.17099E+00  1292   0.608E+00    0.311E+00
DAV:   2    -0.153895683830E+03    0.40036E-01   -0.81351E-02  1440   0.125E+00    0.215E+00
DAV:   3    -0.153898279421E+03   -0.25956E-02   -0.61772E-02  1420   0.763E-01    0.430E-01
DAV:   4    -0.153896374032E+03    0.19054E-02   -0.12133E-02  1344   0.447E-01    0.182E-01
DAV:   5    -0.153896287030E+03    0.87002E-04   -0.11086E-03  1352   0.148E-01    0.605E-02
DAV:   6    -0.153896280261E+03    0.67697E-05   -0.94136E-05  1680   0.384E-02    0.221E-02
DAV:   7    -0.153896278061E+03    0.21996E-05   -0.14758E-05  1260   0.126E-02
   1 F= -.15389628E+03 E0= -.15389628E+03  d E =-.337572E-14
  in kB      29.93954    29.69333    29.69611     0.00000     0.00000     0.00000
  external pressure =       29.78 kB  Pullay stress =        0.00 kB

SiO2 at 3 GPa, as DFT relaxed it:
C2/c; a 7.012, b 12.274, c 7.000, α 90.0, β 118.8, γ 90.0
Si 8f 0.786 0.907 0.045
Si 8f 0.683 0.860 0.570
O 8f 0.193 0.962 0.971
O 8f 0.756 0.851 0.826
O 4d 0.250 0.750 0.000
O 4e 0.500 0.641 0.750
O 8f 0.925 0.620 0.927
Si has 4 O at 1.59–1.62 Å.

VASP's OSZICAR for SiO2 at 3 GPa, and the stress from its OUTCAR, to which the script adds a correction for the finite basis (the Pulay stress):
       N       E                     dE             d eps       ncg     rms          rms(c)
DAV:   1    -0.234759087532E+03   -0.23476E+03   -0.46672E+00  6014   0.157E+01    0.590E+00
DAV:   2    -0.234727061605E+03    0.32026E-01   -0.13051E-01  6928   0.227E+00    0.419E+00
DAV:   3    -0.234722563148E+03    0.44985E-02   -0.11642E-01  6800   0.135E+00    0.894E-01
DAV:   4    -0.234716841153E+03    0.57220E-02   -0.21814E-02  6848   0.961E-01    0.124E-01
DAV:   5    -0.234716886663E+03   -0.45510E-04   -0.88953E-04  6336   0.180E-01    0.401E-02
DAV:   6    -0.234716898474E+03   -0.11811E-04   -0.35328E-05  5344   0.409E-02    0.316E-02
DAV:   7    -0.234716910630E+03   -0.12156E-04   -0.10313E-05  4008   0.247E-02    0.693E-03
DAV:   8    -0.234716912655E+03   -0.20255E-05   -0.45540E-06  3592   0.164E-02
   1 F= -.23471691E+03 E0= -.23471691E+03  d E =-.261037E-11
  in kB      29.05711    29.02605    29.03734    -0.00000     0.00000    -0.01096
  external pressure =       29.04 kB  Pullay stress =        0.00 kB
